# Searches of neighbouring compositions: Sr2Eu2MnMo12Pb7O36

DFT here is VASP in r²SCAN+rVV10. “The potential” is a learned interatomic potential.

Eu2MoO5, as DFT relaxed it:
C2/m; a 12.189, b 5.848, c 8.614, α 90.0, β 131.9, γ 90.0
Eu 4i 0.173 0.000 0.255
Eu 4i 0.377 0.000 0.050
Mo 4h 0.500 0.722 0.500
O 4g 0.000 0.251 0.000
O 4i 0.585 0.500 0.430
O 4i 0.430 0.000 0.571
O 8j 0.681 0.248 0.778
Eu has 6 or 7 O at 2.29–2.49 Å; Mo has 6 O at 1.89–2.10 Å; Mo–Mo contacts of 2.60 Å.

The relaxation of Eu2MoO5 on the coarser k-mesh, printed by the script:
step   energy/eV  volume/Å³  force/(eV/Å)  pressure/GPa  cycles
   1  -313.29256    218.132        3.1151         2.389      71
   2  -314.19211    224.525        1.4959          2.34      33
   3  -314.19214    224.525        1.4966         2.285       5
   4  -314.28191    228.731        0.6264         -0.14      22
   5  -314.29675    228.636        0.0436        -0.218      28
   6   -314.2967    228.296        0.0157         0.261      43
   7  -314.29682     228.52        0.0065        -0.032      34

VASP's OSZICAR for Eu2MoO5, on the final 7×6×5 k-mesh:
DAV:  13    -0.323811249660E+03   -0.59642E+01   -0.64408E+00 84090   0.106E+01    0.778E+01
DAV:  14    -0.328538882916E+03   -0.47276E+01   -0.30998E+00 91670   0.867E+00    0.802E+01
DAV:  15    -0.322489307713E+03    0.60496E+01   -0.89295E+00 85190   0.196E+01    0.722E+01
DAV:  16    -0.317483336984E+03    0.50060E+01   -0.67007E+00 80030   0.182E+01    0.563E+01
DAV:  17    -0.314445266032E+03    0.30381E+01   -0.36068E+00 90850   0.911E+00    0.499E+01
DAV:  18    -0.313380663618E+03    0.10646E+01   -0.79530E-01 86295   0.459E+00    0.447E+01
DAV:  19    -0.313183315414E+03    0.19735E+00   -0.13517E-01 87630   0.209E+00    0.387E+01
DAV:  20    -0.312695356749E+03    0.48796E+00   -0.49917E-01 90295   0.528E+00    0.307E+01
DAV:  21    -0.313632483448E+03   -0.93713E+00   -0.30736E-01 86455   0.442E+00    0.273E+01
DAV:  22    -0.314213961444E+03   -0.58148E+00   -0.24428E-01 81300   0.455E+00    0.252E+01
DAV:  23    -0.313843152492E+03    0.37081E+00   -0.10501E+00 84165   0.111E+01    0.209E+01
DAV:  24    -0.313706709450E+03    0.13644E+00   -0.10627E+00 87320   0.761E+00    0.236E+01
DAV:  25    -0.313610288019E+03    0.96421E-01   -0.18830E-01 78970   0.330E+00    0.204E+01
DAV:  26    -0.313701181209E+03   -0.90893E-01   -0.83708E-02 86850   0.201E+00    0.183E+01
DAV:  27    -0.314057259982E+03   -0.35608E+00   -0.14367E-01 86235   0.319E+00    0.189E+01
DAV:  28    -0.313984538351E+03    0.72722E-01   -0.21916E-02 75090   0.106E+00    0.193E+01
DAV:  29    -0.313987666568E+03   -0.31282E-02   -0.21280E-03 93175   0.229E-01    0.193E+01
DAV:  30    -0.313989477291E+03   -0.18107E-02   -0.52019E-04 95665   0.174E-01    0.192E+01
DAV:  31    -0.314023965795E+03   -0.34489E-01   -0.31298E-03 87920   0.661E-01    0.187E+01
DAV:  32    -0.314158211632E+03   -0.13425E+00   -0.62926E-02 85410   0.232E+00    0.161E+01
DAV:  33    -0.314138715915E+03    0.19496E-01   -0.87794E-02 88330   0.265E+00    0.140E+01
DAV:  34    -0.314159634610E+03   -0.20919E-01   -0.22168E-02 83870   0.200E+00    0.138E+01
DAV:  35    -0.314201218969E+03   -0.41584E-01   -0.12586E-02 83630   0.114E+00    0.142E+01
DAV:  36    -0.314280164304E+03   -0.78945E-01   -0.49913E-02 79220   0.247E+00    0.142E+01
DAV:  37    -0.314338312528E+03   -0.58148E-01   -0.89024E-02 78885   0.380E+00    0.157E+01
DAV:  38    -0.314341274991E+03   -0.29625E-02   -0.47065E-02 85620   0.204E+00    0.146E+01
DAV:  39    -0.314216949941E+03    0.12433E+00   -0.40042E-02 86600   0.260E+00    0.133E+01
DAV:  40    -0.314168480008E+03    0.48470E-01   -0.66441E-01 89010   0.537E+00    0.918E+00
DAV:  41    -0.314214985430E+03   -0.46505E-01   -0.15504E-01 79905   0.240E+00    0.970E+00
DAV:  42    -0.314215048398E+03   -0.62968E-04   -0.88174E-03 76240   0.523E-01    0.973E+00
DAV:  43    -0.314208746240E+03    0.63022E-02   -0.18828E-02 89555   0.636E-01    0.878E+00
DAV:  44    -0.314252442661E+03   -0.43696E-01   -0.38265E-02 82780   0.143E+00    0.834E+00
DAV:  45    -0.314290389469E+03   -0.37947E-01   -0.19165E-02 79575   0.122E+00    0.731E+00
DAV:  46    -0.314302111173E+03   -0.11722E-01   -0.89477E-03 88600   0.750E-01    0.657E+00
DAV:  47    -0.314301610669E+03    0.50050E-03   -0.14309E-02 86620   0.613E-01    0.553E+00
DAV:  48    -0.314303317144E+03   -0.17065E-02   -0.15818E-02 90300   0.739E-01    0.415E+00
DAV:  49    -0.314315752711E+03   -0.12436E-01   -0.55171E-03 86730   0.869E-01    0.415E+00
DAV:  50    -0.314316218935E+03   -0.46622E-03   -0.17883E-02 92290   0.908E-01    0.250E+00
DAV:  51    -0.314323251969E+03   -0.70330E-02   -0.35241E-03 81690   0.655E-01    0.231E+00
DAV:  52    -0.314324240096E+03   -0.98813E-03   -0.40697E-03 88480   0.622E-01    0.202E+00
DAV:  53    -0.314328295431E+03   -0.40553E-02   -0.34504E-03 83750   0.503E-01    0.245E+00
DAV:  54    -0.314329524202E+03   -0.12288E-02   -0.20685E-03 78180   0.449E-01    0.252E+00
DAV:  55    -0.314324846006E+03    0.46782E-02   -0.18127E-02 86050   0.529E-01    0.119E+00
DAV:  56    -0.314326497826E+03   -0.16518E-02   -0.97273E-04 71220   0.289E-01    0.844E-01
DAV:  57    -0.314327409335E+03   -0.91151E-03   -0.23090E-03 90110   0.428E-01    0.101E+00
DAV:  58    -0.314328213007E+03   -0.80367E-03   -0.24415E-03 81975   0.315E-01    0.105E+00
DAV:  59    -0.314328801696E+03   -0.58869E-03   -0.96808E-04 83710   0.254E-01    0.100E+00
DAV:  60    -0.314329013203E+03   -0.21151E-03   -0.75071E-04 90310   0.309E-01    0.912E-01
DAV:  61    -0.314329200623E+03   -0.18742E-03   -0.50420E-04 83315   0.143E-01    0.948E-01
DAV:  62    -0.314329346518E+03   -0.14589E-03   -0.42811E-04 83870   0.922E-02    0.916E-01
DAV:  63    -0.314329295870E+03    0.50648E-04   -0.48907E-05 71860   0.592E-02    0.860E-01
DAV:  64    -0.314329354115E+03   -0.58245E-04   -0.19980E-05 62680   0.469E-02    0.757E-01
DAV:  65    -0.314329336974E+03    0.17141E-04   -0.40364E-05 55230   0.444E-02    0.601E-01
DAV:  66    -0.314329338531E+03   -0.15572E-05   -0.22003E-04 75040   0.885E-02    0.327E-01
DAV:  67    -0.314329369870E+03   -0.31339E-04   -0.19024E-04 75730   0.709E-02    0.213E-01
DAV:  68    -0.314329406026E+03   -0.36155E-04   -0.49668E-05 66150   0.623E-02    0.188E-01
DAV:  69    -0.314329415806E+03   -0.97807E-05   -0.14611E-05 53685   0.329E-02    0.159E-01
DAV:  70    -0.314329397468E+03    0.18338E-04   -0.52107E-05 40630   0.446E-02    0.613E-02
DAV:  71    -0.314329398997E+03   -0.15290E-05   -0.65323E-06 44100   0.202E-02
   1 F= -.31432940E+03 E0= -.31429655E+03  d E =-.656936E-01  mag=    25.9998

Mo2PbO5, as DFT relaxed it:
P-1; a 4.985, b 7.166, c 7.412, α 115.6, β 93.3, γ 108.5
Mo 2i 0.863 0.289 0.287
Mo 2i 0.341 0.094 0.103
Pb 2i 0.423 0.278 0.703
O 2i 0.470 0.847 0.623
O 2i 0.090 0.406 0.586
O 2i 0.065 0.996 0.823
O 2i 0.691 0.235 0.002
O 2i 0.264 0.373 0.214
Mo has 6 O at 1.89–2.12 Å; Pb has 4 O at 2.27–2.71 Å (uncounted ones from 2.75); Mo–Mo contacts of 2.49–2.82 Å.

The relaxation of Mo2PbO5 on the coarser k-mesh, printed by the script:
step   energy/eV  volume/Å³  force/(eV/Å)  pressure/GPa  cycles
   1  -306.16693    220.012        0.3228         1.328      12
   2  -306.19015    220.468        0.2061         0.088      11
   3   -306.1864    220.281        0.2518        -0.302      11
   4  -306.19462    220.327        0.0567        -0.113      11
   5  -306.19485    220.166        0.0279        -0.005      14
   6  -306.19492     220.13        0.0051         0.189      13
   7  -306.19409    220.442         0.086        -0.193      14
   8  -306.19494    220.247        0.0083         0.176      11
   9  -306.19341    221.132        0.0751        -0.407      13
  10  -306.19482    220.512        0.0156        -0.172      13
  11   -306.1949    220.391        0.0058         0.165      14
  12  -306.19489    220.452        0.0059        -0.053      14

VASP's OSZICAR for Mo2PbO5, on the final 5×4×4 k-mesh:
       N       E                     dE             d eps       ncg     rms          rms(c)
DAV:   1    -0.309500264865E+03   -0.30950E+03   -0.11815E+01 12760   0.339E+01    0.112E+01
DAV:   2    -0.310387455429E+03   -0.88719E+00   -0.50086E+01 12960   0.394E+01    0.121E+01
DAV:   3    -0.305899753139E+03    0.44877E+01   -0.56416E+00 13034   0.216E+01    0.205E+00
DAV:   4    -0.306186307259E+03   -0.28655E+00   -0.98579E-01 14568   0.603E+00    0.102E+00
DAV:   5    -0.306193404069E+03   -0.70968E-02   -0.79064E-02 13922   0.200E+00    0.665E-01
DAV:   6    -0.306193577073E+03   -0.17300E-03   -0.71834E-03 15152   0.673E-01    0.393E-01
DAV:   7    -0.306194208401E+03   -0.63133E-03   -0.22387E-03 12970   0.346E-01    0.115E-01
DAV:   8    -0.306194191621E+03    0.16780E-04   -0.63607E-04 15200   0.232E-01    0.280E-02
DAV:   9    -0.306194194965E+03   -0.33437E-05   -0.12725E-04 12904   0.965E-02    0.286E-02
DAV:  10    -0.306194195453E+03   -0.48769E-06   -0.78236E-06  7016   0.243E-02
   1 F= -.30619420E+03 E0= -.30619420E+03  d E =-.411063E-16

EuMo5O8, as DFT relaxed it:
P4/m; a 6.368, b 6.368, c 4.010, α 90.0, β 90.0, γ 90.0
Eu 1d 0.500 0.500 0.500
Mo 4j 0.098 0.282 0.000
Mo 1b 0.000 0.000 0.500
O 4j 0.793 0.407 0.000
O 4k 0.115 0.303 0.500
Eu has 12 O at 2.76–2.80 Å; Mo has 4 or 5 O at 2.01–2.10 Å; Mo–Mo contacts of 2.69–2.76 Å.

The relaxation of EuMo5O8 on the coarser k-mesh, printed by the script:
step   energy/eV  volume/Å³  force/(eV/Å)  pressure/GPa  cycles
   1  -247.71707    162.883        0.4128         1.639       5
   2  -247.70538    162.883         0.495        17.488     124
   3  -247.39978    172.582        0.8474        -9.646      23
   4  -247.62368    168.901        0.1962        -5.428     162
   5  -247.73139    164.899        0.0732        -2.895      32
   6  -247.72713    160.489        0.1758         3.024      44
   7  -247.75048    162.152        0.1379        -0.022      98
   8  -247.76188    162.055        0.0871        -0.146      81
   9  -247.77533    162.107        0.0301         0.368      59
  10  -247.77472    162.329        0.0686         0.303      29
  11  -247.77659    162.304        0.0314         1.138      53
  12  -247.72208    165.075         0.121        -2.033      23
  13  -247.73533    162.741        0.0563       -10.827      90
  14  -247.77644    162.344        0.0149         0.099       5
  15  -247.76101    162.344        0.1339         -0.08      50
  16  -247.76318    162.194        0.0402         0.283      29
  17  -247.76405    162.469        0.0071         0.171      60
  18  -247.76407    162.752        0.0114        -0.151      32
  19   -247.7641    162.622        0.0023         0.046      37

VASP's OSZICAR for EuMo5O8, on the final 8×5×5 k-mesh:
DAV:  11    -0.249706481019E+03   -0.17752E+01   -0.40240E+00 20802   0.537E+00    0.445E+01
DAV:  12    -0.249781658883E+03   -0.75178E-01   -0.22080E+00 21090   0.730E+00    0.348E+01
DAV:  13    -0.248583491245E+03    0.11982E+01   -0.26393E-01 22080   0.454E+00    0.328E+01
DAV:  14    -0.246876027297E+03    0.17075E+01   -0.19780E-01 20160   0.340E+00    0.257E+01
DAV:  15    -0.246486050084E+03    0.38998E+00   -0.16220E+00 21468   0.234E+00    0.955E+00
DAV:  16    -0.246499937046E+03   -0.13887E-01   -0.36528E-02 18114   0.112E+00    0.101E+01
DAV:  17    -0.246461961634E+03    0.37975E-01   -0.56993E-03 21774   0.385E-01    0.101E+01
DAV:  18    -0.246465450253E+03   -0.34886E-02   -0.13825E-03 22734   0.161E-01    0.103E+01
DAV:  19    -0.246466315306E+03   -0.86505E-03   -0.33565E-02 18786   0.461E-01    0.844E+00
DAV:  20    -0.246515400290E+03   -0.49085E-01   -0.34741E-01 20403   0.952E-01    0.657E+00
DAV:  21    -0.246744788633E+03   -0.22939E+00   -0.11812E-01 18822   0.171E+00    0.964E+00
DAV:  22    -0.247223626926E+03   -0.47884E+00   -0.26279E-01 20973   0.276E+00    0.133E+01
DAV:  23    -0.247432347480E+03   -0.20872E+00   -0.44210E-01 22110   0.216E+00    0.667E+00
DAV:  24    -0.247540072384E+03   -0.10772E+00   -0.40374E-01 20361   0.272E+00    0.669E+00
DAV:  25    -0.247612024809E+03   -0.71952E-01   -0.35383E-02 20676   0.141E+00    0.746E+00
DAV:  26    -0.247649867314E+03   -0.37843E-01   -0.26442E-02 20793   0.118E+00    0.754E+00
DAV:  27    -0.247579313014E+03    0.70554E-01   -0.10275E-01 20982   0.149E+00    0.694E+00
DAV:  28    -0.247580911602E+03   -0.15986E-02   -0.14660E-02 20937   0.579E-01    0.680E+00
DAV:  29    -0.247585278301E+03   -0.43667E-02   -0.81522E-04 20625   0.168E-01    0.667E+00
DAV:  30    -0.247586826907E+03   -0.15486E-02   -0.23534E-04 22251   0.523E-02    0.667E+00
DAV:  31    -0.247598258370E+03   -0.11431E-01   -0.20331E-03 21195   0.175E-01    0.709E+00
DAV:  32    -0.247622656798E+03   -0.24398E-01   -0.83558E-03 21285   0.682E-01    0.747E+00
DAV:  33    -0.247605394043E+03    0.17263E-01   -0.10001E-02 19971   0.632E-01    0.766E+00
DAV:  34    -0.247554558380E+03    0.50836E-01   -0.78028E-03 19521   0.573E-01    0.778E+00
DAV:  35    -0.247523303287E+03    0.31255E-01   -0.19570E-03 19026   0.269E-01    0.793E+00
DAV:  36    -0.247522148849E+03    0.11544E-02   -0.19735E-04 19071   0.882E-02    0.799E+00
DAV:  37    -0.247550992699E+03   -0.28844E-01   -0.17383E-03 19272   0.237E-01    0.825E+00
DAV:  38    -0.247729216642E+03   -0.17822E+00   -0.94928E-02 19848   0.163E+00    0.966E+00
DAV:  39    -0.247766562804E+03   -0.37346E-01   -0.15815E-02 20631   0.806E-01    0.100E+01
DAV:  40    -0.247778722855E+03   -0.12160E-01   -0.29631E-03 21645   0.351E-01    0.104E+01
DAV:  41    -0.247795341010E+03   -0.16618E-01   -0.62135E-03 20238   0.404E-01    0.117E+01
DAV:  42    -0.247813103888E+03   -0.17763E-01   -0.99643E-03 20055   0.534E-01    0.131E+01
DAV:  43    -0.247821369314E+03   -0.82654E-02   -0.27599E-03 21561   0.317E-01    0.137E+01
DAV:  44    -0.247816995927E+03    0.43734E-02   -0.57932E-04 19632   0.163E-01    0.135E+01
DAV:  45    -0.247818493658E+03   -0.14977E-02   -0.63014E-05 14259   0.582E-02    0.136E+01
DAV:  46    -0.247798991136E+03    0.19503E-01   -0.92710E-03 20691   0.612E-01    0.123E+01
DAV:  47    -0.247782202932E+03    0.16788E-01   -0.32509E-02 20130   0.955E-01    0.979E+00
DAV:  48    -0.247782068254E+03    0.13468E-03   -0.43213E-02 20562   0.786E-01    0.717E+00
DAV:  49    -0.247778963410E+03    0.31048E-02   -0.61247E-03 20226   0.425E-01    0.727E+00
DAV:  50    -0.247810978994E+03   -0.32016E-01   -0.99611E-02 20577   0.986E-01    0.650E+00
DAV:  51    -0.247824967086E+03   -0.13988E-01   -0.12554E-02 20265   0.410E-01    0.729E+00
DAV:  52    -0.247832695573E+03   -0.77285E-02   -0.54925E-03 21639   0.290E-01    0.761E+00
DAV:  53    -0.247838186250E+03   -0.54907E-02   -0.16604E-03 20904   0.161E-01    0.790E+00
DAV:  54    -0.247836459628E+03    0.17266E-02   -0.19759E-04 19479   0.701E-02    0.780E+00
DAV:  55    -0.247817559920E+03    0.18900E-01   -0.72058E-03 20199   0.200E-01    0.625E+00
DAV:  56    -0.247794827820E+03    0.22732E-01   -0.21820E-02 19752   0.345E-01    0.380E+00
DAV:  57    -0.247805982743E+03   -0.11155E-01   -0.58366E-03 19404   0.464E-01    0.464E+00
DAV:  58    -0.247807926388E+03   -0.19436E-02   -0.20707E-03 21978   0.210E-01    0.486E+00
DAV:  59    -0.247807283976E+03    0.64241E-03   -0.16421E-04 17934   0.663E-02    0.482E+00
DAV:  60    -0.247807250211E+03    0.33765E-04   -0.12394E-05 14061   0.206E-02    0.482E+00
DAV:  61    -0.247805260008E+03    0.19902E-02   -0.38832E-04 13686   0.506E-02    0.464E+00
DAV:  62    -0.247796628478E+03    0.86315E-02   -0.75363E-03 21741   0.316E-01    0.375E+00
DAV:  63    -0.247792499674E+03    0.41288E-02   -0.10033E-02 20883   0.312E-01    0.345E+00
DAV:  64    -0.247788341719E+03    0.41580E-02   -0.34153E-03 19005   0.207E-01    0.270E+00
DAV:  65    -0.247790320864E+03   -0.19791E-02   -0.42797E-04 19479   0.998E-02    0.282E+00
DAV:  66    -0.247783319471E+03    0.70014E-02   -0.47161E-03 19578   0.253E-01    0.205E+00
DAV:  67    -0.247784089480E+03   -0.77001E-03   -0.20543E-03 19968   0.207E-01    0.196E+00
DAV:  68    -0.247784589463E+03   -0.49998E-03   -0.34426E-04 18012   0.789E-02    0.202E+00
DAV:  69    -0.247784589604E+03   -0.14073E-06   -0.10919E-05 13056   0.201E-02
   1 F= -.24778459E+03 E0= -.24776170E+03  d E =-.457869E-01  mag=     8.4214

Mo, as DFT relaxed it:
Im-3m; a 3.146, b 3.146, c 3.146, α 90.0, β 90.0, γ 90.0
Mo 2a 0.000 0.000 0.000
Mo has 14 neighbours at 2.72–3.15 Å.

The relaxation of Mo on the coarser k-mesh, printed by the script:
step  energy/eV  volume/Å³  force/(eV/Å)  pressure/GPa  cycles
   1  -26.61289     15.892             0        -5.624       7
   2   -26.6192     15.522             0         0.324      10
   3  -26.64099     15.522             0         0.824       7
   4  -26.64114      15.57             0        -0.057      11

VASP's OSZICAR for Mo, on the final 15×15×15 k-mesh:
       N       E                     dE             d eps       ncg     rms          rms(c)
DAV:   1    -0.266424461521E+02   -0.26642E+02   -0.16699E-01  7272   0.374E+00    0.505E-01
DAV:   2    -0.266424479854E+02   -0.18333E-05   -0.33551E-03  9464   0.650E-01    0.227E-01
DAV:   3    -0.266427082259E+02   -0.26024E-03   -0.53452E-04  9280   0.276E-01    0.750E-02
DAV:   4    -0.266427752584E+02   -0.67032E-04   -0.46792E-05  7512   0.562E-02    0.307E-02
DAV:   5    -0.266427857328E+02   -0.10474E-04   -0.11129E-05  7016   0.204E-02    0.491E-03
DAV:   6    -0.266427869098E+02   -0.11770E-05   -0.58028E-07  8856   0.597E-03    0.155E-03
DAV:   7    -0.266427867994E+02    0.11037E-06   -0.35463E-08  5144   0.168E-03
   1 F= -.26642787E+02 E0= -.26641138E+02  d E =-.329710E-02

The lowest states of the two searches for EuMo2PbO6, in the potential:
group  atoms  Å³/atom  meV/atom
P1        40    12.31       0.0
P1        40    12.31       0.0
P-1       40    12.41       0.6
P-1       40    12.41       0.6
P-1       40    12.31       0.9
P-1       40    12.32       1.0
P-1       40    12.44       2.4
P1        40    12.35       3.5
P1        40    12.44       3.8
P1        40    12.44       3.8
P1        40    12.42       4.6
P-1       40    12.32       5.4

The lowest of them:
P1; a 6.073, b 6.964, c 11.648, α 90.1, β 90.1, γ 90.2
Eu 0.883 0.481 0.337
Eu 0.119 0.522 0.664
Eu 0.378 0.418 0.317
Eu 0.625 0.602 0.680
Mo 0.825 0.154 0.541
Mo 0.177 0.851 0.457
Mo 0.885 0.630 0.951
Mo 0.112 0.378 0.050
Mo 0.388 0.148 0.539
Mo 0.613 0.858 0.459
Mo 0.355 0.612 0.944
Mo 0.644 0.390 0.056
Pb 0.885 0.010 0.196
Pb 0.122 0.992 0.808
Pb 0.395 0.916 0.138
Pb 0.614 0.134 0.828
O 0.892 0.004 0.397
O 0.110 0.004 0.602
O 0.887 0.565 0.123
O 0.108 0.441 0.877
O 0.864 0.185 0.010
O 0.137 0.823 0.990
O 0.885 0.683 0.521
O 0.117 0.324 0.481
O 0.111 0.266 0.215
O 0.891 0.742 0.785
O 0.155 0.700 0.320
O 0.842 0.305 0.683
O 0.393 0.033 0.374
O 0.607 0.972 0.625
O 0.373 0.544 0.118
O 0.628 0.462 0.880
O 0.387 0.202 0.017
O 0.608 0.803 0.982
O 0.379 0.672 0.532
O 0.622 0.334 0.467
O 0.653 0.276 0.219
O 0.345 0.727 0.780
O 0.613 0.684 0.321
O 0.395 0.320 0.682
Eu has 7 or 8 O at 2.18–2.66 Å; Mo has 6 O at 1.92–2.25 Å; Pb has 4 or 6 O at 2.25–2.64 Å; Mo–Mo contacts of 2.52–2.86 Å.

The lowest states of the two searches for SrEuMo2O6, in the potential:
group   atoms  Å³/atom  meV/atom
P2/c       40    12.37       0.0
I4/mcm     40    12.37       0.2
Pbcm       40    12.37       0.7
P21        40    12.37       0.8
Pmma       20    12.37       0.8
Pmma       20    12.37       0.8
Pmna       40    12.37       0.8
Pmna       40    12.37       0.8
Cmmm       20    12.37       0.8
P4/nbm     20    12.37       0.9
P222       40    12.37       1.2
C2/m       20    12.37       1.3

The lowest of them:
P2/c; a 5.584, b 15.795, c 7.909, α 90.0, β 134.8, γ 90.0
Sr 4g 0.001 0.625 0.001
Eu 4g 0.001 0.125 0.001
Mo 4g 0.500 0.250 0.999
Mo 2b 0.500 0.500 0.000
Mo 2d 0.500 0.000 0.000
O 2f 0.500 0.260 0.750
O 2e 0.000 0.507 0.250
O 2f 0.500 0.490 0.750
O 2e 0.000 0.242 0.250
O 4g 0.528 0.375 0.033
O 2f 0.500 0.760 0.750
O 2e 0.000 0.008 0.250
O 2f 0.500 0.989 0.750
O 2e 0.000 0.743 0.250
O 4g 0.530 0.875 0.036
Sr has 12 O at 2.62–2.99 Å; Eu has 12 O at 2.61–3.00 Å; Mo has 6 O at 1.98–1.99 Å.

The lowest states of the two searches for MnMo2PbO6, in the potential:
group  atoms  Å³/atom  meV/atom
P1        20    14.92       0.0
P1        20    14.96       0.0
Cm        20    14.97       0.0
P1        20    13.52       1.1
P1        20    13.42       2.1
P1        20    14.28       3.3
P-1       40    12.43      10.4
P-1       20    12.42      10.5
P1        20    11.87      12.5
P1        20    13.14      15.6
P1        20    13.23      16.5
P1        20    12.24      23.7

The lowest of them:
P1; a 5.823, b 5.824, c 10.636, α 91.7, β 103.8, γ 120.0
Mn 0.585 0.408 0.733
Mn 0.315 0.249 0.297
Mo 0.038 0.145 0.927
Mo 0.394 0.800 0.498
Mo 0.961 0.367 0.498
Mo 0.961 0.800 0.498
Pb 0.603 0.887 0.222
Pb 0.296 0.767 0.805
O 0.544 0.099 0.377
O 0.007 0.099 0.379
O 0.545 0.637 0.379
O 0.342 0.554 0.635
O 0.887 0.553 0.635
O 0.343 0.009 0.635
O 0.018 0.604 0.356
O 0.827 0.021 0.586
O 0.838 0.290 0.872
O 0.837 0.795 0.870
O 0.149 0.208 0.103
O 0.332 0.290 0.870
Mn has 4 or 6 O at 1.98–2.21 Å; Mo has 4 or 6 O at 1.76–2.14 Å, not counting any longer bonds; Pb has 3 O at 2.22–2.31 Å; Mo–Mo contacts of 2.52 Å.

The lowest states of the two searches for SrMnMo2O6, in the potential:
group  atoms  Å³/atom  meV/atom
P1        20    12.80       0.0
P1        40    12.81       0.3
P1        40    12.81       0.8
P1        40    12.84       1.0
P1        40    12.81       1.8
P1        40    12.85       2.0
P1        20    13.03       4.2
P-1       20    12.39      16.7
P1        20    12.81      20.5
P-1       20    12.02      22.0
P1        20    13.33      26.5
P1        20    13.73      27.5

The lowest of them:
P1; a 5.721, b 7.135, c 7.199, α 72.0, β 67.1, γ 88.4
Sr 0.030 0.194 0.780
Sr 0.523 0.862 0.221
Mn 0.861 0.998 0.474
Mn 0.671 0.472 0.536
Mo 0.111 0.392 0.143
Mo 0.529 0.361 0.185
Mo 0.018 0.689 0.825
Mo 0.439 0.678 0.852
O 0.931 0.281 0.468
O 0.435 0.300 0.464
O 0.729 0.485 0.858
O 0.626 0.758 0.535
O 0.813 0.569 0.160
O 0.824 0.181 0.163
O 0.207 0.883 0.868
O 0.119 0.785 0.540
O 0.263 0.462 0.807
O 0.330 0.167 0.152
O 0.729 0.878 0.836
O 0.314 0.597 0.179
Sr has 7 O at 2.41–2.71 Å; Mn has 5 O at 2.01–2.38 Å; Mo has 6 O at 1.78–2.19 Å; Mo–Mo contacts of 2.49–2.81 Å.

The lowest states of the two searches for EuMnMo2O6, in the potential:
group  atoms  Å³/atom  meV/atom
P1        20    12.25       0.0
P1        20    12.04       0.2
P1        20    12.08       4.3
P1        20    12.24       6.7
P1        20    11.97      12.7
P1        20    12.02      13.9
P1        20    12.27      14.5
P1        20    12.04      15.6
P1        20    12.32      19.3
P1        20    12.32      22.0
P-1       20    12.89      26.3
P1        20    12.27      31.8

The lowest of them:
P1; a 5.767, b 6.828, c 7.181, α 69.3, β 82.4, γ 67.9
Eu 0.064 0.229 0.667
Eu 0.418 0.704 0.299
Mn 0.750 0.959 0.471
Mn 0.640 0.007 0.921
Mo 0.403 0.329 0.124
Mo 0.082 0.612 0.843
Mo 0.965 0.306 0.144
Mo 0.519 0.625 0.825
O 0.052 0.996 0.262
O 0.727 0.290 0.941
O 0.352 0.584 0.630
O 0.923 0.956 0.717
O 0.639 0.329 0.323
O 0.245 0.681 0.037
O 0.130 0.356 0.336
O 0.754 0.644 0.022
O 0.445 0.949 0.715
O 0.846 0.604 0.644
O 0.560 0.983 0.230
O 0.245 0.257 0.926
Eu has 6 O at 2.20–2.62 Å; Mn has 6 O at 2.06–2.31 Å; Mo has 6 O at 1.87–2.19 Å; Mo–Mo contacts of 2.54–2.64 Å.

The lowest states of the two searches for EuMo3Pb2O9, in the potential:
group   atoms  Å³/atom  meV/atom
C2/m       60    12.51       0.0
P-1        30    12.51       0.3
I4/mcm     30    12.51       0.3
P-1        60    12.50       1.0
C2/m       60    12.51       1.3
P1         60    12.50       1.5
Pmma       60    12.51       1.7
P1         60    12.51       1.8
P-1        60    12.51       1.8
Cm         60    12.51       1.8
Cm         60    12.51       1.8
P1         60    12.51       1.8

The lowest of them:
C2/m; a 7.923, b 7.922, c 23.907, α 90.0, β 90.1, γ 90.0
Eu 4i 0.000 0.000 0.084
Eu 4i 0.500 0.000 0.084
Mo 8j 0.750 0.250 0.667
Mo 4f 0.250 0.750 0.500
Mo 8j 0.250 0.750 0.165
Mo 4e 0.250 0.750 0.000
Pb 4i 0.000 0.000 0.584
Pb 4i 0.000 0.000 0.251
Pb 4i 0.500 0.000 0.584
Pb 4i 0.501 0.000 0.251
O 4i 0.706 0.000 0.669
O 8j 0.500 0.706 0.668
O 8j 0.750 0.247 0.584
O 4i 0.761 0.000 0.499
O 4h 0.500 0.761 0.500
O 4i 0.706 0.000 0.333
O 8j 0.750 0.247 0.249
O 4i 0.757 0.000 0.162
O 8j 0.500 0.757 0.163
O 8j 0.250 0.753 0.082
O 4i 0.723 0.000 0.001
O 4g 0.500 0.723 0.000
O 4i 0.756 0.000 0.836
Eu has 12 O at 2.66–2.99 Å; Mo has 6 O at 1.96–2.01 Å; Pb has 11 or 12 O at 2.53–3.09 Å (uncounted ones from 3.05).

The lowest states of the two searches for MnMo6Pb5O18, in the potential:
group  atoms  Å³/atom  meV/atom
P-1       60    14.11       0.0
P1        60    14.21       0.1
P-1       60    15.09       2.8
P-1       60    15.09       2.8
P1        60    15.03       5.7
P1        60    15.03       5.7
P1        60    14.35       6.5
P-1       60    15.06       6.6
P-1       60    15.06       6.6
P-1       60    15.09       9.3
P-1       60    14.92       9.5
P-1       60    13.93      10.0

The lowest of them:
P-1; a 8.406, b 10.152, c 11.596, α 64.3, β 84.6, γ 71.9
Mn 2i 0.772 0.881 0.168
Mo 2i 0.305 0.935 0.233
Mo 2i 0.034 0.068 0.096
Mo 2i 0.048 0.197 0.234
Mo 2i 0.302 0.798 0.092
Mo 2i 0.637 0.933 0.570
Mo 2i 0.384 0.202 0.563
Pb 2i 0.550 0.516 0.347
Pb 2i 0.594 0.249 0.197
Pb 2i 0.793 0.518 0.989
Pb 2i 0.070 0.759 0.476
Pb 2i 0.872 0.484 0.704
O 2i 0.054 0.415 0.181
O 2i 0.831 0.248 0.277
O 2i 0.280 0.589 0.131
O 2i 0.510 0.748 0.062
O 2i 0.023 0.284 0.047
O 2i 0.778 0.113 0.102
O 2i 0.306 0.717 0.281
O 2i 0.554 0.857 0.245
O 2i 0.724 0.971 0.964
O 2i 0.392 0.969 0.627
O 2i 0.693 0.862 0.766
O 2i 0.644 0.715 0.623
O 2i 0.364 0.863 0.430
O 2i 0.390 0.416 0.511
O 2i 0.168 0.236 0.621
O 2i 0.116 0.126 0.427
O 2i 0.059 0.969 0.291
O 2i 0.974 0.138 0.900
Mn has 5 O at 2.00–2.23 Å; Mo has 5 or 6 O at 1.71–2.13 Å (uncounted ones from 2.21); Pb has 3 O at 2.18–2.41 Å; Mo–Mo contacts of 2.50–2.87 Å.

The lowest states of the two searches for EuMo2PbO7, in the potential:
group  atoms  Å³/atom  meV/atom
P-1       22    13.67       0.0
P1        22    13.65       7.5
P21/c     44    12.80      15.4
P1        44    12.79      18.4
P1        44    12.84      21.7
P1        44    12.79      21.8
P1        44    12.74      22.3
P1        44    12.74      22.3
P1        44    12.79      22.7
C2/m      44    13.14      23.6
P1        44    13.03      24.9
P1        44    13.05      25.2

The lowest of them:
P-1; a 6.933, b 6.953, c 7.168, α 71.0, β 80.3, γ 67.2
Eu 2i 0.769 0.512 0.676
Mo 2i 0.430 0.879 0.223
Mo 2i 0.221 0.348 0.914
Pb 2i 0.835 0.109 0.267
O 2i 0.678 0.973 0.084
O 2i 0.845 0.152 0.708
O 2i 0.094 0.635 0.997
O 2i 0.477 0.415 0.823
O 2i 0.514 0.803 0.461
O 2i 0.885 0.539 0.342
O 2i 0.281 0.203 0.196
Eu has 7 O at 2.27–2.43 Å; Mo has 5 or 6 O at 1.74–2.14 Å (uncounted ones from 2.22); Pb has 3 O at 2.24–2.43 Å; Mo–Mo contacts of 2.56 Å.

The lowest states of the two searches for EuMo5O8, in the potential:
group  atoms  Å³/atom  meV/atom
P4/m      14    11.63       0.0
P4/m      14    11.63       0.0
Pm        28    11.88      39.6
Pm        28    12.50      73.4
Amm2      14    12.10      73.8
Pm        28    12.50      76.3
Pm        28    12.54      76.4
P1        28    11.33      84.6
C2/m      28    11.89      91.9
C2/m      14    11.97      94.0
Immm      14    11.96      94.1
P1        28    12.01      94.8

The lowest of them:
P4/m; a 6.380, b 6.380, c 4.001, α 90.0, β 90.0, γ 90.0
Eu 1d 0.500 0.500 0.500
Mo 4j 0.098 0.284 0.000
Mo 1b 0.000 0.000 0.500
O 4j 0.795 0.406 0.000
O 4k 0.109 0.298 0.500
Eu has 12 O at 2.81 Å; Mo has 4 or 5 O at 2.00–2.09 Å; Mo–Mo contacts of 2.71–2.77 Å.

The lowest states of the two searches for Eu2MoO5, in the potential:
group  atoms  Å³/atom  meV/atom
C2/m      16    13.63       0.0
P1        64    13.73       8.3
P1        64    13.72      12.0
P-1       32    13.64      14.3
P-1       32    13.67      16.0
P1        64    13.76      17.4
P2/m      32    13.58      21.9
P1        64    13.76      23.4
Pm        32    13.69      24.1
P-1       32    13.43      31.6
P-1       16    13.67      33.3
P-1       16    13.67      33.3

The lowest of them:
C2/m; a 12.023, b 5.687, c 8.524, α 90.0, β 131.5, γ 90.0
Eu 4i 0.179 0.000 0.256
Eu 4i 0.378 0.000 0.058
Mo 4h 0.500 0.707 0.500
O 4g 0.000 0.250 0.000
O 4i 0.591 0.500 0.423
O 4i 0.426 0.000 0.572
O 8j 0.691 0.251 0.792
Eu has 6 or 7 O at 2.27–2.40 Å; Mo has 6 O at 1.99–2.16 Å; Mo–Mo contacts of 2.36 Å.

The lowest states of the two searches for EuMo2O5, in the potential:
group  atoms  Å³/atom  meV/atom
P-1       16    12.40       0.0
P-1       16    12.40       0.0
P-1       16    12.45       1.7
P-1       16    12.45       1.7
P-1       32    12.49      24.2
P1        32    11.73      37.1
P2/m       8    11.65      52.4
P2/m       8    11.64      52.4
P21/c     32    11.51      53.8
P21/c     32    11.51      53.8
P1        32    12.54      54.1
Cc        48    11.49      54.3

The lowest of them:
P-1; a 5.087, b 6.498, c 6.811, α 111.2, β 97.3, γ 103.5
Eu 2i 0.067 0.259 0.808
Mo 2i 0.242 0.415 0.412
Mo 2i 0.577 0.219 0.220
O 2i 0.608 0.881 0.080
O 2i 0.454 0.446 0.712
O 2i 0.264 0.086 0.317
O 2i 0.048 0.647 0.868
O 2i 0.868 0.278 0.488
Eu has 6 O at 2.24–2.44 Å; Mo has 6 O at 1.94–2.15 Å; Mo–Mo contacts of 2.54–2.62 Å.

The lowest states of the two searches for Mo2PbO5, in the potential:
group  atoms  Å³/atom  meV/atom
P-1       16    13.75       0.0
P-1       16    12.62       0.6
P-1       16    13.68       1.0
P-1       16    13.68       1.0
P1        32    13.76       4.3
P1        64    13.72       7.0
P1        32    13.76      11.5
P1        32    13.77      12.6
Pm         8    11.82      15.9
P1        32    13.71      16.8
P1        32    13.81      22.0
P1        16    13.77      23.3

The lowest of them:
P-1; a 4.985, b 7.118, c 7.454, α 115.8, β 93.6, γ 108.2
Mo 2i 0.863 0.289 0.287
Mo 2i 0.340 0.093 0.102
Pb 2i 0.425 0.280 0.698
O 2i 0.468 0.846 0.625
O 2i 0.092 0.405 0.585
O 2i 0.065 0.998 0.826
O 2i 0.688 0.237 0.006
O 2i 0.263 0.376 0.217
Mo has 6 O at 1.89–2.11 Å; Pb has 3 O at 2.23–2.37 Å; Mo–Mo contacts of 2.50–2.80 Å.
